# Charges and bonding: Na15TaVSbO15, polymorph S4

Calculated with VASP (r²SCAN+rVV10, r²SCAN and HSE06).

The nominal charges in Na15TaVSbO15 are Na +1, Ta +5, V +5, Sb +5 and O -2.

Charges and bonding of Na15TaVSbO15 in polymorph S4
Structure: S29 (Cm), 33 atoms, standing for 100% of the weight at 300 K
That share includes any other orderings that were assigned to it
Method: Bader basins of the density in r²SCAN with rVV10, by critic2

Bader charges (e) and basin volumes (Å³), as each element's mean (± is the change with lighter settings and to HSE06, and at least 0.01)
Na: +0.84 ± 0.01, nominal charge +1, volume 9.0, sites from +0.83 to +0.87
Ta: +2.74 ± 0.05, nominal charge +5, volume 11.7
V: +2.16 ± 0.06, nominal charge +5, volume 7.9
Sb: +2.88 ± 0.02, nominal charge +5, volume 9.8
O: -1.36 ± 0.01, nominal charge -2, volume 18.2, sites from -1.45 to -1.16
Nominal charges are assumed with the formula, for every polymorph alike, and need not be this structure's oxidation states

Hirshfeld charges (e), as each element's mean
Na +0.28, Ta +0.62, V +0.56, Sb +0.65, O -0.40

Least density on the line between neighbours (e/Å³), as a mean, with their mean distance and the ELF there
V–O: 1.35 at 1.72 Å, ELF 0.32
Ta–O: 0.99 at 1.95 Å, ELF 0.29
Sb–O: 0.74 at 2.05 Å, ELF 0.39
Na–O: 0.15 at 2.34 Å, ELF 0.03
Na–Na: 0.04 at 3.12 Å, ELF 0.03

Range of the smooth density's electrostatic energy at the nuclei, among each element's sites (eV; not core levels: no exchange, correlation or one-centre terms)
Na 2.03, Ta 0.00, V 0.00, Sb 0.00, O 2.32

Wall time and hardware
Rough PBE steps, only to start the orbitals (for the charges), in VASP at 600 eV, 33 atoms of S29 (Cm), 19 k-points, 148 bands: 110 s on 16 CPU cores (Intel(R) Xeon(R) Processor)
r²SCAN+rVV10, self-consistent (for the charges), in VASP at 600 eV, 33 atoms of S29 (Cm), 19 k-points, 148 bands: 205 s on 16 CPU cores (Intel(R) Xeon(R) Processor)
r²SCAN+rVV10, ELF of converged orbitals (for the charges), in VASP at 600 eV, 33 atoms of S29 (Cm), 19 k-points, 148 bands: 6 s on 16 CPU cores (Intel(R) Xeon(R) Processor)
Rough PBE steps, only to start the orbitals (for the charges' error bars), in VASP at 500 eV, 33 atoms of S29 (Cm), 8 k-points, 150 bands: 23 s on 60 CPU cores (AMD EPYC)
r²SCAN, self-consistent (for the charges' error bars), in VASP at 500 eV, 33 atoms of S29 (Cm), 8 k-points, 150 bands: 29 s on 60 CPU cores (AMD EPYC)
HSE06, self-consistent from converged r²SCAN orbitals (for the charges' error bars), in VASP at 500 eV, 33 atoms of S29 (Cm), 8 k-points, 135 bands: 511 s on 60 CPU cores (AMD EPYC)
Bader basins in critic2, 33 atoms of S29 (Cm), grid 108×150×150: 4.4 s with 16 CPU threads (Intel(R) Xeon(R) Processor)
Hirshfeld charges in critic2, 33 atoms of S29 (Cm), grid 108×150×150: 20.4 s with 16 CPU threads (Intel(R) Xeon(R) Processor)
